# Thermodynamic integration for TlF3: Yb5Tl3F24

Its self-consistent runs, the preliminary ones and those for corrections included. Energies and band edges depend on the cutoff and k-points, and different programs and functionals share no zero
| Program | Functional | Cutoff (eV) | Cell | Å³/atom | k-points | Energy (eV) | Pressure (GPa) | Largest force (eV/Å) |
| --- | --- | --- | --- | --- | --- | --- | --- | --- |
| VASP | r2scan+rvv10 | 600 | Tl4F12 | 12.265 | 16 | −276.92635 | 0.037 | 0.0055 |
| VASP | r2scan+rvv10 | 600 | Tl8F24 | 13.118 | 8 | −547.45813 | 3.680 | 3.4902 |
| VASP | r2scan+rvv10 | 600 | Tl8F24 | 19.491 | 6 | −538.51396 | −0.483 | 5.0835 |
| VASP | r2scan+rvv10 | 600 | Tl8F24 | 17.158 | 6 | −538.84504 | −0.129 | 3.9110 |
| VASP | r2scan+rvv10 | 600 | Tl8F24 | 12.414 | 6 | −552.36065 | 2.310 | 2.2355 |
| VASP | r2scan+rvv10 | 600 | Tl8F24 | 18.448 | 8 | −539.21963 | 0.324 | 3.6686 |
| VASP | r2scan+rvv10 | 600 | Tl8F24 | 16.787 | 6 | −541.34334 | 0.386 | 4.1943 |
| VASP | r2scan+rvv10 | 600 | Tl8F24 | 12.920 | 6 | −550.79298 | −1.194 | 2.5561 |
| VASP | r2scan+rvv10 | 600 | Tl8F24 | 14.189 | 6 | −547.25310 | −0.312 | 3.4080 |
| VASP | r2scan+rvv10 | 600 | Tl8F24 | 12.155 | 8 | −552.34126 | 2.864 | 2.3865 |
| VASP | r2scan+rvv10 | 600 | Tl8F24 | 12.979 | 6 | −549.79408 | −1.497 | 3.5000 |
| VASP | r2scan+rvv10 | 600 | Tl8F24 | 17.040 | 6 | −540.00988 | −1.544 | 3.4081 |
| VASP | r2scan+rvv10 | 600 | Tl8F24 | 17.877 | 6 | −541.33085 | −3.109 | 3.1083 |
| VASP | r2scan+rvv10 | 600 | Tl8F24 | 12.909 | 8 | −550.71157 | −1.942 | 2.9878 |
| VASP | r2scan+rvv10 | 600 | Tl8F24 | 16.054 | 6 | −542.53857 | −1.383 | 2.9216 |
| VASP | r2scan+rvv10 | 600 | Tl8F24 | 19.144 | 6 | −540.24449 | −1.229 | 7.8650 |
